# The removal of an element for F1-1: KRbTlP3O9

Its self-consistent runs, the preliminary ones and those for corrections included. Energies and band edges depend on the cutoff and k-points, and different programs and functionals share no zero
| Program | Functional | Cutoff (eV) | Cell | Å³/atom | k-points | Energy (eV) | Pressure (GPa) | Largest force (eV/Å) |
| --- | --- | --- | --- | --- | --- | --- | --- | --- |
| VASP | r2scan+rvv10 (spin) | 500 | Rb4Tl4P12O36 | 16.540 | 4 | −708.34573 |  | 0.1647 |
| VASP | r2scan+rvv10 | 600 | Rb4Tl4P12O36 | 16.095 | 4 | −708.52986 | −0.036 | 0.0106 |
| VASP | r2scan+rvv10 (spin) | 500 | Rb4Tl4P12O36 | 16.591 | 6 | −701.30002 |  | 1.7670 |
| VASP | r2scan+rvv10 (spin) | 600 | Rb4Tl4P12O36 | 17.302 | 7 | −705.44075 | −0.506 | 1.3293 |
| VASP | r2scan+rvv10 | 600 | Rb4Tl4P12O36 | 16.095 | 14 | −708.52917 | −0.078 | 0.0100 |
| VASP | r2scan+rvv10 (spin) | 500 | Rb4P4O12 | 16.598 | 8 | −217.75120 |  | 0.0317 |
| VASP | r2scan+rvv10 | 600 | Rb4P4O12 | 16.068 | 6 | −217.81595 | 0.047 | 0.0150 |
| VASP | r2scan+rvv10 | 600 | Rb4P4O12 | 16.068 | 25 | −217.81622 | 0.028 | 0.0167 |
| VASP | r2scan+rvv10 (spin) | 500 | Tl8P8O24 | 16.238 | 4 | −710.46755 |  | 0.1203 |
| VASP | r2scan+rvv10 | 600 | Tl8P8O24 | 15.539 | 3 | −710.66073 | 0.056 | 0.0112 |
| VASP | r2scan+rvv10 | 600 | Tl8P8O24 | 15.539 | 9 | −710.66923 | −0.011 | 0.0132 |
| VASP | r2scan+rvv10 (spin) | 500 | Tl2P6O18 | 13.772 | 8 | −315.27883 |  | 0.1536 |
| VASP | r2scan+rvv10 | 600 | Tl2P6O18 | 13.215 | 6 | −315.44282 | −0.010 | 0.0155 |
| VASP | r2scan+rvv10 | 600 | Tl2P6O18 | 13.215 | 21 | −315.44412 | −0.036 | 0.0153 |
| VASP | r2scan+rvv10 | 600 | Rb4Tl4P12O36 | 16.095 | 7 | −708.52961 | −0.084 | 0.0114 |
